# The study of a defect for F3-1: Sr5Ti9Hg3PbO27

Its self-consistent runs, the preliminary ones and those for corrections included. Energies and band edges depend on the cutoff and k-points, and different programs and functionals share no zero. A gap that is reported also takes in k-points off these meshes
| Program | Functional | Cutoff (eV) | Cell | Å³/atom | k-points | Energy (eV) | Band edges on its mesh (eV) | Pressure (GPa) | Largest force (eV/Å) |
| --- | --- | --- | --- | --- | --- | --- | --- | --- | --- |
| Our DFT code | r2scan+rvv10 | 500 | Sr5Pb1Hg3Ti9O27 | 11.768 | 13 | −109097.49494 | 10.3374 12.5816 | −0.051 | 0.0620 |
| Our DFT code | r2scan+rvv10 | 500 | Sr5Pb1Hg3Ti9O27 | 11.748 | 13 | −109097.49770 | 10.3737 12.5984 | −0.001 | 0.0067 |
| Our DFT code | r2scan+rvv10 | 500 | Sr5Pb1Hg3Ti9O27 | 11.748 | 42 | −109097.49777 | 10.3674 12.5802 | −0.001 | 0.0070 |
| Our DFT code | r2scan (the frozen core as stored) | 500 | Sr5Pb1Hg3Ti9O27 | 11.748 | 13 | −109130.49159 | 10.3846 12.6252 | 1.547 | 0.0280 |
| Our DFT code | r2scan (the frozen core as stored) | 500 | Sr5Pb1Hg3Ti9O27 | 11.748 | 42 | −109130.49166 | 10.3783 12.6066 | 1.547 | 0.0278 |
| Our DFT code | r2scan (the frozen core as stored) | 500 | Sr5Pb1Hg3Ti9O27 | 11.748 | 42 | −109130.49166 | 10.3783 12.6066 |  |  |
| Our DFT code | hse06 (the frozen core as stored) | 500 | Sr5Pb1Hg3Ti9O27 | 11.748 | 6 | −108953.38007 | 9.8912 12.9966 |  |  |
| Our DFT code | r2scan (the frozen core as stored) | 500 | Sr5Pb1Hg3Ti9O27 | 11.748 | 22 | −109130.49159 | 10.3846 12.6252 | 1.547 | 0.0279 |
| VASP | r2scan | 420 | Sr5Pb1Hg3Ti9O27 | 11.748 | 22 | −687.14435 |  | 0.180 | 0.1473 |
| VASP | r2scan+rvv10 | 420 | Sr5Pb1Hg3Ti9O27 | 11.748 | 22 | −678.79536 |  | −1.268 | 0.1669 |
| Our DFT code | r2scan | 500 | Sr5Pb1Hg3Ti9O27 | 11.748 | 13 | −109130.49726 | 10.3872 12.6283 | 1.592 | 0.0261 |
| Our DFT code | r2scan | 500 | Sr5Pb1Hg3Ti9O27 | 11.748 | 42 | −109130.49733 | 10.3808 12.6097 | 1.592 | 0.0260 |
| Our DFT code | r2scan | 500 | Sr5Pb1Hg3Ti9O27 | 11.748 | 13 | −109130.49726 | 10.3872 12.6283 |  |  |
| Our DFT code | r2scan | 500 | Sr5Pb1Hg3Ti9O27 | 11.748 | 22 | −109130.49723 | 10.3573 12.6097 |  |  |
| VASP | r2scan+rvv10 | 420 | F2 | 764.940 | 1 | −5.53649 |  | −0.132 | 0.5779 |
| VASP | r2scan+rvv10 | 420 | Hg1 | 26.759 | 231 | −49.05232 |  | −0.765 | 0.0000 |
| VASP | r2scan+rvv10 | 420 | Pb1 | 31.126 | 72 | −55.89972 |  | −0.529 | 0.0000 |
| VASP | r2scan+rvv10 | 420 | Sr1 | 56.701 | 45 | −14.82894 |  | −0.125 | 0.0000 |
| VASP | r2scan+rvv10 | 420 | Ti2 | 17.303 | 120 | −25.39404 |  | −0.766 | 0.0000 |
| Our DFT code | r2scan+rvv10 (spin) | 500 | Hg4O4 | 16.745 | 20 | −57564.62971 | 9.7806 11.4703 | −2.046 | 0.0794 |
| Our DFT code | r2scan+rvv10 | 500 | Hg4O4 | 16.020 | 16 | −57564.67116 | 10.6631 12.1802 | 0.017 | 0.0030 |
| Our DFT code | r2scan+rvv10 | 500 | Hg4O4 | 16.021 | 16 | −57564.67117 | 10.6610 12.1772 | −0.005 | 0.0015 |
| Our DFT code | r2scan+rvv10 | 500 | Hg4O4 | 16.021 | 60 | −57564.67091 | 10.6192 12.1773 | −0.003 | 0.0018 |
| Our DFT code | r2scan+rvv10 (spin) | 500 | Ti4O8 | 10.222 | 20 | −14580.27768 | 8.6638 11.7497 | −1.374 | 0.0415 |
| Our DFT code | r2scan+rvv10 | 500 | Ti4O8 | 10.153 | 16 | −14580.28226 | 8.7747 11.8336 | 0.028 | 0.0074 |
| Our DFT code | r2scan+rvv10 | 500 | Ti4O8 | 10.153 | 63 | −14580.28225 | 8.7747 11.8645 | 0.028 | 0.0074 |
| Our DFT code | r2scan+rvv10 (spin) | 500 | Ti6Pb2O14 | 12.158 | 14 | −46842.69375 | 8.5295 10.8957 | −1.245 | 0.0798 |
| Our DFT code | r2scan+rvv10 | 500 | Ti6Pb2O14 | 12.056 | 10 | −46842.70625 | 8.6325 11.0306 | −0.009 | 0.0410 |
| Our DFT code | r2scan+rvv10 | 500 | Ti6Pb2O14 | 12.056 | 48 | −46842.70622 | 8.6898 11.0302 | −0.009 | 0.0409 |
| Our DFT code | r2scan+rvv10 (spin) | 500 | Sr2Ti2O6 | 11.924 | 12 | −15543.64277 | 9.6052 11.8799 | −1.482 | 0.0113 |
| Our DFT code | r2scan+rvv10 | 500 | Sr2Ti2O6 | 11.826 | 12 | −15543.64790 | 9.7120 12.0133 | 0.056 | 0.0113 |
| Our DFT code | r2scan+rvv10 | 500 | Sr2Ti2O6 | 11.826 | 40 | −15543.64903 | 9.7116 12.0141 | 0.054 | 0.0113 |
| Our DFT code | r2scan+rvv10 (spin) | 500 | Sr1F2 | 16.284 | 16 | −5179.39385 | 2.5098 9.9262 | −1.466 | 0.0000 |
| Our DFT code | r2scan+rvv10 | 500 | Sr1F2 | 15.991 | 10 | −5179.39829 | 2.6224 10.1857 | −0.129 | 0.0000 |
| Our DFT code | r2scan+rvv10 | 500 | Sr1F2 | 15.991 | 35 | −5179.39828 | 2.6565 10.1857 | −0.129 | 0.0000 |
| Our DFT code | r2scan+rvv10 (spin) | 500 | Ti4Sr2O9F2 | 12.258 | 18 | −23886.33272 | 7.2123 10.2715 | −0.790 | 0.1177 |
| Our DFT code | r2scan+rvv10 | 500 | Ti4Sr2O9F2 | 12.166 | 12 | −23886.34165 | 7.3278 10.3892 | −0.070 | 0.0086 |
| Our DFT code | r2scan+rvv10 | 500 | Ti4Sr2O9F2 | 12.166 | 55 | −23886.34159 | 7.3106 10.3727 | −0.070 | 0.0088 |

Its other runs
| Program | Run | Functional | Cutoff or basis | Atoms | k-mesh | Charge | Energy (eV) | Levels round the gap (eV) |
| --- | --- | --- | --- | --- | --- | --- | --- | --- |
| VASP | supercell | pbesol | 420 eV | 90 | one point |  | −702.80155 | 3.126 3.290 5.373 5.506 |
| VASP | supercell | pbesol | 420 eV | 90 | one point | +1 | −705.32345 | 3.118 3.246 5.264 5.448 |
| VASP | supercell | pbesol | 420 eV | 90 | one point | +1 | −705.51405 | 3.122 3.251 5.375 5.484 |
| VASP | supercell | pbesol | 420 eV | 90 | one point | +1 | −705.59452 | 3.135 3.280 5.353 5.490 |
| VASP | supercell | pbesol | 420 eV | 90 | one point | -1 | −695.20679 | 3.207 4.956 5.409 5.444 |
| VASP | supercell | pbesol | 420 eV | 90 | one point | -1 | −695.20635 | 3.207 4.955 5.407 5.442 |
| VASP | supercell | pbesol | 420 eV | 90 | one point | -1 | −695.20470 | 3.207 4.952 5.404 5.440 |
| VASP | supercell | pbesol | 420 eV | 90 | one point | -1 | −695.20280 | 3.209 4.934 5.415 5.438 |
| VASP | supercell | pbesol | 420 eV | 90 | one point | -1 | −695.20945 | 3.205 4.958 5.416 5.444 |
| VASP | supercell | pbesol | 420 eV | 90 | one point |  | −700.31644 | 3.248 5.179 5.452 5.529; 3.135 3.255 5.251 5.475 |
| VASP | supercell | pbesol | 420 eV | 90 | one point |  | −700.31688 | 3.246 5.180 5.463 5.546; 3.131 3.252 5.251 5.486 |
| VASP | supercell | pbesol | 420 eV | 90 | one point |  | −700.31693 | 3.244 5.172 5.449 5.531; 3.134 3.251 5.245 5.471 |
| VASP | supercell | r2scan+rvv10 | 420 eV | 90 | one point |  | −1357.73578 | 3.090 3.239 5.659 5.762 |
| VASP | supercell | r2scan+rvv10 | 420 eV | 90 | one point | +1 | −1361.13893 | 3.088 3.225 5.640 5.751 |
| VASP | supercell | r2scan+rvv10 | 420 eV | 90 | one point | -1 | −1350.25756 | 3.149 5.177 5.682 5.716 |
| VASP | supercell distorted for a carrier | pbesol | 420 eV | 90 | one point | +1 | −704.82692 | 3.215 3.399 5.107 5.337 |
| VASP | supercell distorted for a carrier | pbesol | 420 eV | 90 | one point | +1 | −705.13126 | 3.185 3.256 4.676 5.401 |
| VASP | supercell distorted for a carrier | r2scan+rvv10 | 420 eV | 90 | one point | +1 | −1360.61253 | 3.140 3.217 4.847 5.672 |
| VASP | supercell | pbesol | 420 eV | 90 | one point | +1 | −705.59616 | 3.135 3.279 5.356 5.484 |
| VASP | supercell | pbesol | 420 eV | 90 | one point |  | −702.80002 | 3.126 3.288 5.374 5.505 |
